# A search for the first reaction for TiF4: YbTi6CoSbAuF36

Its self-consistent runs, the preliminary ones and those for corrections included. Energies and band edges depend on the cutoff and k-points, and different programs and functionals share no zero
| Program | Functional | Cutoff (eV) | Cell | Å³/atom | k-points | Energy (eV) | Pressure (GPa) | Largest force (eV/Å) |
| --- | --- | --- | --- | --- | --- | --- | --- | --- |
| VASP | r2scan+rvv10 (spin) | 500 | Ti2F12 | 26.508 | 8 | −93.53260 |  | 0.0887 |
| VASP | r2scan+rvv10 | 600 | Ti2F12 | 14.297 | 6 | −95.79787 | 0.063 | 0.8314 |
| VASP | r2scan+rvv10 | 600 | Ti2F12 | 14.869 | 9 | −98.67191 | 0.433 | 0.1206 |
| VASP | r2scan+rvv10 | 600 | Ti2F12 | 15.516 | 9 | −98.69675 | −0.039 | 0.0225 |
| VASP | r2scan+rvv10 | 600 | Ti2F12 | 15.462 | 9 | −98.69720 | 0.001 | 0.0059 |
| VASP | r2scan+rvv10 | 600 | Ti2F12 | 15.462 | 32 | −98.69636 | 0.024 | 0.0048 |
| VASP | r2scan+rvv10 (spin) | 500 | Ti2F6 | 14.868 | 26 | −75.90422 |  | 0.2514 |
| VASP | r2scan+rvv10 (spin) | 600 | Ti2F6 | 13.016 | 36 | −76.06637 | 0.005 | 0.0083 |
| VASP | r2scan+rvv10 (spin) | 600 | Ti2F6 | 12.926 | 26 | −76.06717 | 0.030 | 0.0060 |
| VASP | r2scan+rvv10 (spin) | 600 | Ti2F6 | 12.926 | 112 | −76.06734 | 0.104 | 0.0050 |
| VASP | r2scan+rvv10 | 500 | Ti2F6 | 12.926 | 51 | −75.18112 |  | 0.5195 |
| VASP | r2scan+rvv10 (spin) | 500 | Ti2F6 | 12.926 | 51 | −76.05816 |  | 0.0174 |
| VASP | r2scan+rvv10 (spin) | 500 | Ti2F6 | 12.926 | 51 | −76.00047 |  | 0.0860 |
| VASP | r2scan+rvv10 (spin) | 500 | Ti4F12 | 12.926 | 21 | −152.07507 |  | 0.0670 |
| VASP | r2scan+rvv10 (spin) | 500 | Ti2F6 | 12.926 | 42 | −76.05929 |  | 0.0206 |
| VASP | r2scan+rvv10 (spin) | 500 | Ti4F12 | 12.926 | 21 | −152.07979 |  | 0.0472 |
| VASP | r2scan+rvv10 (spin) | 600 | Ti4F12 | 12.865 | 14 | −152.08149 | −0.017 | 0.0161 |
| VASP | r2scan+rvv10 (spin) | 500 | Ti2F6 | 14.868 | 63 | −75.99442 |  | 0.0443 |
| VASP | r2scan+rvv10 (spin) | 500 | Ti2F6 | 14.868 | 63 | −75.91465 |  | 0.1487 |
| VASP | r2scan+rvv10 (spin) | 500 | Ti4F12 | 14.868 | 37 | −151.93483 |  | 0.0987 |
| VASP | r2scan+rvv10 (spin) | 500 | Ti2F6 | 14.868 | 74 | −75.99505 |  | 0.0433 |
| VASP | r2scan+rvv10 (spin) | 500 | Mg4O8 | 9.434 | 8 | −85.56784 |  | 0.1088 |
| VASP | r2scan+rvv10 | 600 | Mg4O8 | 9.289 | 6 | −85.58660 | 0.085 | 0.0065 |
| VASP | r2scan+rvv10 | 600 | Mg4O8 | 9.289 | 22 | −85.58614 | 0.089 | 0.0067 |
| VASP | r2scan+rvv10 (spin) | 500 | Mg1O1 | 9.263 | 16 | −15.89598 |  | 0.0000 |
| VASP | r2scan+rvv10 | 600 | Mg1O1 | 9.173 | 16 | −15.89379 | 0.041 | 0.0000 |
| VASP | r2scan+rvv10 | 600 | Mg1O1 | 9.173 | 47 | −15.89402 | 0.042 | 0.0000 |
| VASP | r2scan+rvv10 (spin) | 500 | Mg12O12 | 9.341 | 7 | −189.66485 |  | 0.0317 |
| VASP | r2scan+rvv10 | 600 | Mg12O12 | 9.227 | 6 | −189.64492 | 0.024 | 0.0032 |
| VASP | r2scan+rvv10 | 600 | Mg12O12 | 9.227 | 14 | −189.64770 | 0.016 | 0.0028 |
| VASP | r2scan+rvv10 (spin) | 500 | Mg8O8 | 9.372 | 8 | −126.07959 |  | 0.0653 |
| VASP | r2scan+rvv10 | 600 | Mg8O8 | 9.251 | 8 | −126.07333 | 0.035 | 0.0068 |
| VASP | r2scan+rvv10 | 600 | Mg8O8 | 9.251 | 21 | −126.07379 | 0.041 | 0.0067 |
| VASP | r2scan+rvv10 (spin) | 500 | Mg1Ti1F6 | 13.566 | 10 | −66.15243 |  | 0.0334 |
| VASP | r2scan+rvv10 | 600 | Mg1Ti1F6 | 12.297 | 6 | −66.19414 | −0.043 | 0.0040 |
| VASP | r2scan+rvv10 | 600 | Mg1Ti1F6 | 12.297 | 40 | −66.19576 | 0.037 | 0.0048 |
| VASP | r2scan+rvv10 (spin) | 500 | Ti3O3F6 | 13.819 | 7 | −121.97494 |  | 0.0519 |
| VASP | r2scan+rvv10 | 600 | Ti3O3F6 | 13.653 | 6 | −121.99402 | −0.101 | 0.0260 |
| VASP | r2scan+rvv10 | 600 | Ti3O3F6 | 13.653 | 24 | −121.99639 | −0.105 | 0.0268 |
| VASP | r2scan+rvv10 (spin) | 500 | F8Ti2 | 12.871 | 9 | −88.83157 |  | 0.1337 |
| VASP | r2scan+rvv10 | 600 | F8Ti2 | 12.195 | 9 | −88.89187 | 0.122 | 0.0317 |
| VASP | r2scan+rvv10 | 600 | F8Ti2 | 12.195 | 30 | −88.89255 | 0.163 | 0.0321 |
